# Tests for magnetic moments: Na3Hg2HN6O19

The nominal charges in Na3Hg2HN6O19 are Na +1, Hg +2, H +1, N +5 and O -2.

Our DFT code, spin-polarised r²SCAN, polymorph S14, seeded moments: parallel (some lines and columns)
Crystal: 62 atoms, lattice volume = 753.762 Å³
Starting moments: Σ|m| = 62 μB on 62 of 62 sites
SCF iter   1: F=-90334.538329 eV  dr2=1.77e2  M=3.997 μB ∫|m|=8.190 μB
SCF iter   2: F=-90407.265067 eV  dr2=6.83e1  M=0.050 μB ∫|m|=4.515 μB
SCF iter  10: F=-90441.703271 eV  dr2=1.01e-3  M=0.000 μB ∫|m|=0.168 μB
SCF iter  19: F=-90441.704336 eV  dr2=6.48e-10  M=0.000 μB ∫|m|=0.000 μB
SCF converged after 19 iterations
Magnetization: 0.0000 μB (212.0000 up, 212.0000 down)
Absolute magnetization: 0.0001 μB (∫|ρ↑−ρ↓|, with the PAW one-centre terms)
E sigma→0 (E₀):  -90441.704336 eV

Our DFT code, spin-polarised r²SCAN, polymorph S14, seeded moments: opposed 1 (some lines and columns)
Crystal: 62 atoms, lattice volume = 753.762 Å³
Starting moments: Σ|m| = 62 μB on 62 of 62 sites
SCF iter   1: F=-90350.252334 eV  dr2=1.60e2  M=0.346 μB ∫|m|=12.013 μB
SCF iter   2: F=-90408.093442 eV  dr2=6.37e1  M=0.000 μB ∫|m|=9.569 μB
SCF iter  11: F=-90441.704115 eV  dr2=1.41e-4  M=0.000 μB ∫|m|=0.059 μB
SCF iter  21: F=-90441.704336 eV  dr2=1.94e-11  M=0.000 μB ∫|m|=0.000 μB
SCF converged after 21 iterations
Magnetization: 0.0000 μB (212.0000 up, 212.0000 down)
Absolute magnetization: 0.0000 μB (∫|ρ↑−ρ↓|, with the PAW one-centre terms)
E sigma→0 (E₀):  -90441.704336 eV

Our DFT code, spin-polarised r²SCAN, polymorph S14, seeded moments: opposed 2 (some lines and columns)
Crystal: 62 atoms, lattice volume = 753.762 Å³
Starting moments: Σ|m| = 62 μB on 62 of 62 sites
SCF iter   1: F=-90349.698861 eV  dr2=1.61e2  M=-0.748 μB ∫|m|=10.801 μB
SCF iter   2: F=-90405.865324 eV  dr2=6.80e1  M=0.000 μB ∫|m|=8.418 μB
SCF iter  11: F=-90441.704134 eV  dr2=1.20e-4  M=0.000 μB ∫|m|=0.060 μB
SCF iter  21: F=-90441.704336 eV  dr2=1.96e-11  M=0.000 μB ∫|m|=0.000 μB
SCF converged after 21 iterations
Magnetization: 0.0000 μB (212.0000 up, 212.0000 down)
Absolute magnetization: 0.0000 μB (∫|ρ↑−ρ↓|, with the PAW one-centre terms)
E sigma→0 (E₀):  -90441.704336 eV

Our DFT code, spin-polarised r²SCAN, polymorph S15, seeded moments: parallel (some lines and columns)
Crystal: 62 atoms, lattice volume = 752.787 Å³
Starting moments: Σ|m| = 62 μB on 62 of 62 sites
SCF iter   1: F=-90332.974472 eV  dr2=1.79e2  M=3.998 μB ∫|m|=8.195 μB
SCF iter   2: F=-90408.122576 eV  dr2=6.64e1  M=0.131 μB ∫|m|=4.523 μB
SCF iter  10: F=-90441.681267 eV  dr2=9.42e-4  M=0.000 μB ∫|m|=0.170 μB
SCF iter  19: F=-90441.682344 eV  dr2=6.67e-10  M=0.000 μB ∫|m|=0.000 μB
SCF converged after 19 iterations
Magnetization: 0.0000 μB (212.0000 up, 212.0000 down)
Absolute magnetization: 0.0001 μB (∫|ρ↑−ρ↓|, with the PAW one-centre terms)
E sigma→0 (E₀):  -90441.682344 eV

Our DFT code, spin-polarised r²SCAN, polymorph S15, seeded moments: opposed 1 (some lines and columns)
Crystal: 62 atoms, lattice volume = 752.787 Å³
Starting moments: Σ|m| = 62 μB on 62 of 62 sites
SCF iter   1: F=-90352.205875 eV  dr2=1.58e2  M=-0.079 μB ∫|m|=12.086 μB
SCF iter   2: F=-90420.359263 eV  dr2=4.25e1  M=0.000 μB ∫|m|=9.709 μB
SCF iter  11: F=-90441.682138 eV  dr2=8.51e-5  M=0.000 μB ∫|m|=0.062 μB
SCF iter  20: F=-90441.682344 eV  dr2=6.94e-11  M=0.000 μB ∫|m|=0.000 μB
SCF converged after 20 iterations
Magnetization: 0.0000 μB (212.0000 up, 212.0000 down)
Absolute magnetization: 0.0001 μB (∫|ρ↑−ρ↓|, with the PAW one-centre terms)
E sigma→0 (E₀):  -90441.682344 eV

Our DFT code, spin-polarised r²SCAN, polymorph S15, seeded moments: opposed 2 (some lines and columns)
Crystal: 62 atoms, lattice volume = 752.787 Å³
Starting moments: Σ|m| = 62 μB on 62 of 62 sites
SCF iter   1: F=-90349.773422 eV  dr2=1.61e2  M=0.000 μB ∫|m|=10.962 μB
SCF iter   2: F=-90420.845978 eV  dr2=4.22e1  M=0.000 μB ∫|m|=8.516 μB
SCF iter  11: F=-90441.682174 eV  dr2=5.19e-5  M=0.000 μB ∫|m|=0.059 μB
SCF iter  20: F=-90441.682344 eV  dr2=5.28e-11  M=0.000 μB ∫|m|=0.000 μB
SCF converged after 20 iterations
Magnetization: 0.0000 μB (212.0000 up, 212.0000 down)
Absolute magnetization: 0.0001 μB (∫|ρ↑−ρ↓|, with the PAW one-centre terms)
E sigma→0 (E₀):  -90441.682344 eV

Our DFT code, spin-polarised r²SCAN, polymorph S16, seeded moments: parallel (some lines and columns)
Crystal: 62 atoms, lattice volume = 756.357 Å³
Starting moments: Σ|m| = 62 μB on 62 of 62 sites
SCF iter   1: F=-90311.161635 eV  dr2=2.01e2  M=6.000 μB ∫|m|=9.698 μB
SCF iter   2: F=-90422.323514 eV  dr2=4.24e1  M=0.000 μB ∫|m|=4.523 μB
SCF iter  10: F=-90441.708413 eV  dr2=3.18e-4  M=0.000 μB ∫|m|=0.149 μB
SCF iter  19: F=-90441.709151 eV  dr2=1.83e-10  M=0.000 μB ∫|m|=0.000 μB
SCF converged after 19 iterations
Magnetization: 0.0000 μB (212.0000 up, 212.0000 down)
Absolute magnetization: 0.0001 μB (∫|ρ↑−ρ↓|, with the PAW one-centre terms)
E sigma→0 (E₀):  -90441.709151 eV

Our DFT code, spin-polarised r²SCAN, polymorph S16, seeded moments: opposed 1 (some lines and columns)
Crystal: 62 atoms, lattice volume = 756.357 Å³
Starting moments: Σ|m| = 62 μB on 62 of 62 sites
SCF iter   1: F=-90341.247145 eV  dr2=1.69e2  M=-0.790 μB ∫|m|=12.485 μB
SCF iter   2: F=-90410.569940 eV  dr2=5.93e1  M=0.000 μB ∫|m|=9.595 μB
SCF iter  11: F=-90441.708934 eV  dr2=1.29e-4  M=0.000 μB ∫|m|=0.060 μB
SCF iter  21: F=-90441.709151 eV  dr2=2.07e-11  M=0.000 μB ∫|m|=0.000 μB
SCF converged after 21 iterations
Magnetization: 0.0000 μB (212.0000 up, 212.0000 down)
Absolute magnetization: 0.0000 μB (∫|ρ↑−ρ↓|, with the PAW one-centre terms)
E sigma→0 (E₀):  -90441.709151 eV

Our DFT code, spin-polarised r²SCAN, polymorph S16, seeded moments: opposed 2 (some lines and columns)
Crystal: 62 atoms, lattice volume = 756.357 Å³
Starting moments: Σ|m| = 62 μB on 62 of 62 sites
SCF iter   1: F=-90334.286910 eV  dr2=1.77e2  M=0.908 μB ∫|m|=11.624 μB
SCF iter   2: F=-90408.846133 eV  dr2=6.25e1  M=0.000 μB ∫|m|=8.647 μB
SCF iter  11: F=-90441.708658 eV  dr2=2.82e-4  M=0.000 μB ∫|m|=0.095 μB
SCF iter  21: F=-90441.709151 eV  dr2=4.28e-11  M=0.000 μB ∫|m|=0.000 μB
SCF converged after 21 iterations
Magnetization: 0.0000 μB (212.0000 up, 212.0000 down)
Absolute magnetization: 0.0000 μB (∫|ρ↑−ρ↓|, with the PAW one-centre terms)
E sigma→0 (E₀):  -90441.709151 eV

Our DFT code, spin-polarised r²SCAN, polymorph S17, seeded moments: parallel (some lines and columns)
Crystal: 62 atoms, lattice volume = 748.188 Å³
Starting moments: Σ|m| = 62 μB on 62 of 62 sites
SCF iter   1: F=-90327.665730 eV  dr2=1.84e2  M=5.021 μB ∫|m|=8.732 μB
SCF iter   2: F=-90411.634162 eV  dr2=6.05e1  M=0.026 μB ∫|m|=4.536 μB
SCF iter  10: F=-90441.701954 eV  dr2=7.21e-4  M=0.000 μB ∫|m|=0.166 μB
SCF iter  19: F=-90441.702935 eV  dr2=3.80e-10  M=0.000 μB ∫|m|=0.000 μB
SCF converged after 19 iterations
Magnetization: 0.0000 μB (212.0000 up, 212.0000 down)
Absolute magnetization: 0.0001 μB (∫|ρ↑−ρ↓|, with the PAW one-centre terms)
E sigma→0 (E₀):  -90441.702935 eV

Our DFT code, spin-polarised r²SCAN, polymorph S17, seeded moments: opposed 1 (some lines and columns)
Crystal: 62 atoms, lattice volume = 748.188 Å³
Starting moments: Σ|m| = 62 μB on 62 of 62 sites
SCF iter   1: F=-90350.564512 eV  dr2=1.60e2  M=0.160 μB ∫|m|=12.276 μB
SCF iter   2: F=-90420.340184 eV  dr2=4.22e1  M=0.000 μB ∫|m|=9.769 μB
SCF iter  11: F=-90441.702685 eV  dr2=8.56e-5  M=0.000 μB ∫|m|=0.071 μB
SCF iter  20: F=-90441.702935 eV  dr2=5.18e-11  M=0.000 μB ∫|m|=0.000 μB
SCF converged after 20 iterations
Magnetization: 0.0000 μB (212.0000 up, 212.0000 down)
Absolute magnetization: 0.0001 μB (∫|ρ↑−ρ↓|, with the PAW one-centre terms)
E sigma→0 (E₀):  -90441.702935 eV

Our DFT code, spin-polarised r²SCAN, polymorph S17, seeded moments: opposed 2 (some lines and columns)
Crystal: 62 atoms, lattice volume = 748.188 Å³
Starting moments: Σ|m| = 62 μB on 62 of 62 sites
SCF iter   1: F=-90346.249230 eV  dr2=1.64e2  M=0.544 μB ∫|m|=11.394 μB
SCF iter   2: F=-90420.769024 eV  dr2=4.22e1  M=0.000 μB ∫|m|=8.696 μB
SCF iter  11: F=-90441.702779 eV  dr2=5.14e-5  M=0.000 μB ∫|m|=0.058 μB
SCF iter  20: F=-90441.702935 eV  dr2=8.88e-11  M=0.000 μB ∫|m|=0.000 μB
SCF converged after 20 iterations
Magnetization: 0.0000 μB (212.0000 up, 212.0000 down)
Absolute magnetization: 0.0001 μB (∫|ρ↑−ρ↓|, with the PAW one-centre terms)
E sigma→0 (E₀):  -90441.702935 eV

Our DFT code, spin-polarised r²SCAN, polymorph S2, seeded moments: parallel (some lines and columns)
Crystal: 62 atoms, lattice volume = 747.814 Å³
Starting moments: Σ|m| = 62 μB on 62 of 62 sites
SCF iter   1: F=-90337.418839 eV  dr2=1.74e2  M=4.001 μB ∫|m|=7.989 μB
SCF iter   2: F=-90404.881779 eV  dr2=7.20e1  M=0.002 μB ∫|m|=4.524 μB
SCF iter  10: F=-90441.834328 eV  dr2=9.18e-4  M=0.000 μB ∫|m|=0.171 μB
SCF iter  19: F=-90441.835403 eV  dr2=4.61e-10  M=0.000 μB ∫|m|=0.000 μB
SCF converged after 19 iterations
Magnetization: 0.0000 μB (212.0000 up, 212.0000 down)
Absolute magnetization: 0.0001 μB (∫|ρ↑−ρ↓|, with the PAW one-centre terms)
E sigma→0 (E₀):  -90441.835403 eV

Our DFT code, spin-polarised r²SCAN, polymorph S2, seeded moments: opposed 1 (some lines and columns)
Crystal: 62 atoms, lattice volume = 747.814 Å³
Starting moments: Σ|m| = 62 μB on 62 of 62 sites
SCF iter   1: F=-90351.974936 eV  dr2=1.58e2  M=0.000 μB ∫|m|=12.107 μB
SCF iter   2: F=-90420.823072 eV  dr2=4.16e1  M=0.000 μB ∫|m|=9.698 μB
SCF iter  11: F=-90441.835187 eV  dr2=8.03e-5  M=0.000 μB ∫|m|=0.065 μB
SCF iter  20: F=-90441.835403 eV  dr2=6.61e-11  M=0.000 μB ∫|m|=0.000 μB
SCF converged after 20 iterations
Magnetization: 0.0000 μB (212.0000 up, 212.0000 down)
Absolute magnetization: 0.0001 μB (∫|ρ↑−ρ↓|, with the PAW one-centre terms)
E sigma→0 (E₀):  -90441.835403 eV

Our DFT code, spin-polarised r²SCAN, polymorph S2, seeded moments: opposed 2 (some lines and columns)
Crystal: 62 atoms, lattice volume = 747.814 Å³
Starting moments: Σ|m| = 62 μB on 62 of 62 sites
SCF iter   1: F=-90351.891307 eV  dr2=1.59e2  M=-0.355 μB ∫|m|=10.840 μB
SCF iter   2: F=-90420.873288 eV  dr2=4.22e1  M=0.000 μB ∫|m|=8.615 μB
SCF iter  11: F=-90441.835247 eV  dr2=5.61e-5  M=0.000 μB ∫|m|=0.055 μB
SCF iter  20: F=-90441.835403 eV  dr2=7.48e-11  M=0.000 μB ∫|m|=0.000 μB
SCF converged after 20 iterations
Magnetization: 0.0000 μB (212.0000 up, 212.0000 down)
Absolute magnetization: 0.0001 μB (∫|ρ↑−ρ↓|, with the PAW one-centre terms)
E sigma→0 (E₀):  -90441.835403 eV

Our DFT code, spin-polarised r²SCAN, polymorph S2 (state S22), seeded moments: parallel (some lines and columns)
Crystal: 62 atoms, lattice volume = 753.195 Å³
Starting moments: Σ|m| = 62 μB on 62 of 62 sites
SCF iter   1: F=-90343.612377 eV  dr2=1.68e2  M=2.884 μB ∫|m|=7.307 μB
SCF iter   2: F=-90405.210978 eV  dr2=7.20e1  M=0.012 μB ∫|m|=4.483 μB
SCF iter  10: F=-90441.736017 eV  dr2=9.17e-4  M=0.000 μB ∫|m|=0.167 μB
SCF iter  19: F=-90441.737056 eV  dr2=6.71e-10  M=0.000 μB ∫|m|=0.000 μB
SCF converged after 19 iterations
Magnetization: 0.0000 μB (212.0000 up, 212.0000 down)
Absolute magnetization: 0.0001 μB (∫|ρ↑−ρ↓|, with the PAW one-centre terms)
E sigma→0 (E₀):  -90441.737056 eV

Our DFT code, spin-polarised r²SCAN, polymorph S2 (state S22), seeded moments: opposed 1 (some lines and columns)
Crystal: 62 atoms, lattice volume = 753.195 Å³
Starting moments: Σ|m| = 62 μB on 62 of 62 sites
SCF iter   1: F=-90354.641242 eV  dr2=1.56e2  M=0.000 μB ∫|m|=11.599 μB
SCF iter   2: F=-90420.483238 eV  dr2=4.26e1  M=0.000 μB ∫|m|=9.362 μB
SCF iter  11: F=-90441.736829 eV  dr2=1.03e-4  M=0.000 μB ∫|m|=0.065 μB
SCF iter  20: F=-90441.737056 eV  dr2=3.57e-11  M=0.000 μB ∫|m|=0.000 μB
SCF converged after 20 iterations
Magnetization: 0.0000 μB (212.0000 up, 212.0000 down)
Absolute magnetization: 0.0000 μB (∫|ρ↑−ρ↓|, with the PAW one-centre terms)
E sigma→0 (E₀):  -90441.737056 eV

Our DFT code, spin-polarised r²SCAN, polymorph S2 (state S22), seeded moments: opposed 2 (some lines and columns)
Crystal: 62 atoms, lattice volume = 753.195 Å³
Starting moments: Σ|m| = 62 μB on 62 of 62 sites
SCF iter   1: F=-90344.441947 eV  dr2=1.66e2  M=-0.000 μB ∫|m|=12.017 μB
SCF iter   2: F=-90420.647270 eV  dr2=4.27e1  M=0.000 μB ∫|m|=8.851 μB
SCF iter  11: F=-90441.736871 eV  dr2=8.98e-5  M=0.000 μB ∫|m|=0.057 μB
SCF iter  20: F=-90441.737056 eV  dr2=9.65e-11  M=0.000 μB ∫|m|=0.000 μB
SCF converged after 20 iterations
Magnetization: 0.0000 μB (212.0000 up, 212.0000 down)
Absolute magnetization: 0.0001 μB (∫|ρ↑−ρ↓|, with the PAW one-centre terms)
E sigma→0 (E₀):  -90441.737056 eV

Our DFT code, spin-polarised r²SCAN, polymorph S4, seeded moments: parallel (some lines and columns)
Crystal: 62 atoms, lattice volume = 745.549 Å³
Starting moments: Σ|m| = 62 μB on 62 of 62 sites
SCF iter   1: F=-90337.796960 eV  dr2=1.73e2  M=4.000 μB ∫|m|=7.928 μB
SCF iter   2: F=-90404.768394 eV  dr2=7.23e1  M=0.005 μB ∫|m|=4.522 μB
SCF iter  10: F=-90441.816154 eV  dr2=8.63e-4  M=0.000 μB ∫|m|=0.169 μB
SCF iter  19: F=-90441.817197 eV  dr2=4.00e-10  M=0.000 μB ∫|m|=0.000 μB
SCF converged after 19 iterations
Magnetization: 0.0000 μB (212.0000 up, 212.0000 down)
Absolute magnetization: 0.0001 μB (∫|ρ↑−ρ↓|, with the PAW one-centre terms)
E sigma→0 (E₀):  -90441.817197 eV

Our DFT code, spin-polarised r²SCAN, polymorph S4, seeded moments: opposed 1 (some lines and columns)
Crystal: 62 atoms, lattice volume = 745.549 Å³
Starting moments: Σ|m| = 62 μB on 62 of 62 sites
SCF iter   1: F=-90353.047929 eV  dr2=1.57e2  M=0.002 μB ∫|m|=11.753 μB
SCF iter   2: F=-90420.417639 eV  dr2=4.24e1  M=0.000 μB ∫|m|=9.517 μB
SCF iter  11: F=-90441.817034 eV  dr2=8.15e-5  M=0.000 μB ∫|m|=0.056 μB
SCF iter  20: F=-90441.817197 eV  dr2=8.42e-11  M=0.000 μB ∫|m|=0.000 μB
SCF converged after 20 iterations
Magnetization: 0.0000 μB (212.0000 up, 212.0000 down)
Absolute magnetization: 0.0001 μB (∫|ρ↑−ρ↓|, with the PAW one-centre terms)
E sigma→0 (E₀):  -90441.817197 eV

Our DFT code, spin-polarised r²SCAN, polymorph S4, seeded moments: opposed 2 (some lines and columns)
Crystal: 62 atoms, lattice volume = 745.549 Å³
Starting moments: Σ|m| = 62 μB on 62 of 62 sites
SCF iter   1: F=-90343.049204 eV  dr2=1.67e2  M=-0.097 μB ∫|m|=11.599 μB
SCF iter   2: F=-90404.996118 eV  dr2=6.92e1  M=0.000 μB ∫|m|=8.587 μB
SCF iter  11: F=-90441.816812 eV  dr2=2.69e-4  M=0.000 μB ∫|m|=0.082 μB
SCF iter  21: F=-90441.817197 eV  dr2=3.82e-11  M=0.000 μB ∫|m|=0.000 μB
SCF converged after 21 iterations
Magnetization: 0.0000 μB (212.0000 up, 212.0000 down)
Absolute magnetization: 0.0000 μB (∫|ρ↑−ρ↓|, with the PAW one-centre terms)
E sigma→0 (E₀):  -90441.817197 eV

Our DFT code, spin-polarised r²SCAN, polymorph S46, seeded moments: parallel (some lines and columns)
Crystal: 62 atoms, lattice volume = 764.448 Å³
Starting moments: Σ|m| = 62 μB on 62 of 62 sites
SCF iter   1: F=-90328.835878 eV  dr2=1.84e2  M=4.000 μB ∫|m|=8.311 μB
SCF iter   2: F=-90422.549796 eV  dr2=4.18e1  M=0.000 μB ∫|m|=4.446 μB
SCF iter  10: F=-90441.583491 eV  dr2=2.24e-4  M=0.000 μB ∫|m|=0.102 μB
SCF iter  19: F=-90441.583856 eV  dr2=1.87e-10  M=0.000 μB ∫|m|=0.000 μB
SCF converged after 19 iterations
Magnetization: 0.0000 μB (212.0000 up, 212.0000 down)
Absolute magnetization: 0.0001 μB (∫|ρ↑−ρ↓|, with the PAW one-centre terms)
E sigma→0 (E₀):  -90441.583856 eV

Our DFT code, spin-polarised r²SCAN, polymorph S46, seeded moments: opposed 1 (some lines and columns)
Crystal: 62 atoms, lattice volume = 764.448 Å³
Starting moments: Σ|m| = 62 μB on 62 of 62 sites
SCF iter   1: F=-90340.993422 eV  dr2=1.70e2  M=-0.040 μB ∫|m|=12.729 μB
SCF iter   2: F=-90420.410090 eV  dr2=4.25e1  M=0.000 μB ∫|m|=9.454 μB
SCF iter  11: F=-90441.583717 eV  dr2=6.47e-5  M=0.000 μB ∫|m|=0.052 μB
SCF iter  20: F=-90441.583856 eV  dr2=7.62e-11  M=0.000 μB ∫|m|=0.000 μB
SCF converged after 20 iterations
Magnetization: 0.0000 μB (212.0000 up, 212.0000 down)
Absolute magnetization: 0.0000 μB (∫|ρ↑−ρ↓|, with the PAW one-centre terms)
E sigma→0 (E₀):  -90441.583856 eV

Our DFT code, spin-polarised r²SCAN, polymorph S46, seeded moments: opposed 2 (some lines and columns)
Crystal: 62 atoms, lattice volume = 764.448 Å³
Starting moments: Σ|m| = 62 μB on 62 of 62 sites
SCF iter   1: F=-90348.282433 eV  dr2=1.62e2  M=-0.846 μB ∫|m|=11.291 μB
SCF iter   2: F=-90406.106239 eV  dr2=6.71e1  M=0.000 μB ∫|m|=8.953 μB
SCF iter  11: F=-90441.583558 eV  dr2=1.84e-4  M=0.000 μB ∫|m|=0.071 μB
SCF iter  21: F=-90441.583856 eV  dr2=3.24e-11  M=0.000 μB ∫|m|=0.000 μB
SCF converged after 21 iterations
Magnetization: 0.0000 μB (212.0000 up, 212.0000 down)
Absolute magnetization: 0.0000 μB (∫|ρ↑−ρ↓|, with the PAW one-centre terms)
E sigma→0 (E₀):  -90441.583856 eV

Our DFT code, spin-polarised r²SCAN, polymorph S8, seeded moments: parallel (some lines and columns)
Crystal: 62 atoms, lattice volume = 746.080 Å³
Starting moments: Σ|m| = 62 μB on 62 of 62 sites
SCF iter   1: F=-90334.683092 eV  dr2=1.77e2  M=4.001 μB ∫|m|=8.024 μB
SCF iter   2: F=-90405.350087 eV  dr2=7.09e1  M=0.016 μB ∫|m|=4.536 μB
SCF iter  10: F=-90441.753432 eV  dr2=8.96e-4  M=0.000 μB ∫|m|=0.166 μB
SCF iter  19: F=-90441.754456 eV  dr2=5.94e-10  M=0.000 μB ∫|m|=0.000 μB
SCF converged after 19 iterations
Magnetization: 0.0000 μB (212.0000 up, 212.0000 down)
Absolute magnetization: 0.0001 μB (∫|ρ↑−ρ↓|, with the PAW one-centre terms)
E sigma→0 (E₀):  -90441.754456 eV

Our DFT code, spin-polarised r²SCAN, polymorph S8, seeded moments: opposed 1 (some lines and columns)
Crystal: 62 atoms, lattice volume = 746.080 Å³
Starting moments: Σ|m| = 62 μB on 62 of 62 sites
SCF iter   1: F=-90350.716249 eV  dr2=1.60e2  M=0.063 μB ∫|m|=12.014 μB
SCF iter   2: F=-90420.386746 eV  dr2=4.23e1  M=0.000 μB ∫|m|=9.591 μB
SCF iter  11: F=-90441.754279 eV  dr2=8.53e-5  M=0.000 μB ∫|m|=0.058 μB
SCF iter  20: F=-90441.754456 eV  dr2=7.45e-11  M=0.000 μB ∫|m|=0.000 μB
SCF converged after 20 iterations
Magnetization: 0.0000 μB (212.0000 up, 212.0000 down)
Absolute magnetization: 0.0000 μB (∫|ρ↑−ρ↓|, with the PAW one-centre terms)
E sigma→0 (E₀):  -90441.754456 eV

Our DFT code, spin-polarised r²SCAN, polymorph S8, seeded moments: opposed 2 (some lines and columns)
Crystal: 62 atoms, lattice volume = 746.080 Å³
Starting moments: Σ|m| = 62 μB on 62 of 62 sites
SCF iter   1: F=-90349.291259 eV  dr2=1.61e2  M=-0.000 μB ∫|m|=11.322 μB
SCF iter   2: F=-90410.316738 eV  dr2=5.95e1  M=0.000 μB ∫|m|=8.949 μB
SCF iter  11: F=-90441.754223 eV  dr2=1.25e-4  M=0.000 μB ∫|m|=0.064 μB
SCF iter  20: F=-90441.754456 eV  dr2=1.19e-10  M=0.000 μB ∫|m|=0.000 μB
SCF converged after 20 iterations
Magnetization: 0.0000 μB (212.0000 up, 212.0000 down)
Absolute magnetization: 0.0001 μB (∫|ρ↑−ρ↓|, with the PAW one-centre terms)
E sigma→0 (E₀):  -90441.754456 eV
